# Phonons of V2PdF12 in DFT: MnV3Pd2F21

Calculated with VASP (r²SCAN+rVV10) and phonopy.

## The displacements

| Run | Atom | Displacement (Å) | Energy above the undisplaced cell (meV) | Restoring force over displacement (eV/Å²) | Electronic steps |
| --- | --- | --- | --- | --- | --- |
| 1 | F 1 | 0.0000 0.0000 −0.0200 | 3.73 | 10.038 | 5 |
| 2 | F 1 | −0.0100 −0.0173 0.0000 | 3.52 | 7.787 | 52 |
| 3 | F 1 | −0.0200 0.0000 0.0000 | 3.66 | 8.343 | 5 |
| 4 | F 25 | 0.0000 0.0000 −0.0200 | 3.75 | 8.982 | 5 |
| 5 | F 25 | −0.0100 −0.0173 0.0000 | 3.24 | 6.591 | 5 |
| 6 | F 25 | −0.0200 0.0000 0.0000 | 4.02 | 10.417 | 5 |
| 7 | V 49 | −0.0073 −0.0127 −0.0136 | 9.89 | 40.723 | 5 |
| 8 | Pd 57 | −0.0073 −0.0127 −0.0136 | 4.63 | 13.983 | 5 |
| 9 | F 1 | 0.0000 0.0000 0.0200 | 3.96 | 9.915 | 5 |
| 10 | F 1 | 0.0100 0.0173 0.0000 | 3.28 | 7.685 | 5 |
| 11 | F 1 | 0.0200 0.0000 0.0000 | 3.41 | 8.436 | 5 |
| 12 | F 25 | 0.0000 0.0000 0.0200 | 3.66 | 9.464 | 5 |
| 13 | F 25 | 0.0100 0.0173 0.0000 | 3.11 | 6.595 | 5 |
| 14 | F 25 | 0.0200 0.0000 0.0000 | 4.00 | 11.131 | 5 |
| 15 | V 49 | 0.0073 0.0127 0.0136 | 9.97 | 40.035 | 5 |
| 16 | Pd 57 | 0.0073 0.0127 0.0136 | 4.63 | 13.981 | 5 |

## The run that the report quotes

```
       N       E                     dE             d eps       ncg     rms          rms(c)
DAV:   1    -0.505593774045E+03   -0.50559E+03   -0.12250E-05  7320   0.179E-02    0.159E-03
DAV:   2    -0.505593774340E+03   -0.29435E-06   -0.37277E-06  6640   0.236E-02    0.126E-03
DAV:   3    -0.505593774601E+03   -0.26169E-06   -0.25351E-06  5992   0.110E-02    0.113E-03
DAV:   4    -0.505593774814E+03   -0.21263E-06   -0.17605E-06  5872   0.161E-02    0.785E-04
DAV:   5    -0.505593774956E+03   -0.14144E-06   -0.14133E-06  5872   0.820E-03
   1 F= -.50559377E+03 E0= -.50559377E+03  d E =-.209126E-14  mag=     8.0000
```

```
  FREE ENERGIE OF THE ION-ELECTRON SYSTEM (eV)
  ---------------------------------------------------
  free  energy   TOTEN  =      -505.59377496 eV

  energy  without entropy=     -505.59377496  energy(sigma->0) =     -505.59377496
 POSITION                                       TOTAL-FORCE (eV/Angst)
 -----------------------------------------------------------------------------------
     -5.61712     -4.34689     -1.18845         0.005182      0.002920     -0.003952
    -10.47601     -4.34689     -1.18845         0.006374      0.004274     -0.004441
     -8.04656     -0.13896     -1.18845        -0.000594      0.016519      0.008135
     -3.18767     -0.13896     -1.18845         0.005059      0.006636     -0.003891
     -5.57416     -6.89905     -1.18845        -0.008872     -0.002827      0.001054
    -10.43305     -6.89905     -1.18845        -0.011245     -0.005461      0.001800
     -8.00360     -2.69112     -1.18845        -0.006770      0.005328     -0.005088
     -3.14471     -2.69112     -1.18845        -0.006769      0.003273     -0.004042
     -3.38540     -5.58576     -1.18845         0.005602     -0.009228      0.001290
     -8.24429     -5.58576     -1.18845         0.004012     -0.006508     -0.003214
     -5.81485     -1.37784     -1.18845         0.001695     -0.005038     -0.000654
     -0.95596     -1.37784     -1.18845         0.005385     -0.005599     -0.002456
    -11.38900     -8.27688     -7.82628         0.118270     -0.245135     -0.172853
     -6.53011     -8.27688     -7.82628         0.001848     -0.008037      0.001476
     -4.10067     -4.06896     -7.82628        -0.009874     -0.001507      0.003926
     -8.95956     -4.06896     -7.82628        -0.005242      0.002879      0.006396
    -11.43196     -5.72472     -7.82628        -0.068438     -0.142452      0.062139
     -6.57307     -5.72472     -7.82628         0.012259     -0.000932      0.002776
     -4.14363     -1.51680     -7.82628         0.006302      0.003136      0.001434
     -9.00252     -1.51680     -7.82628         0.019650      0.019160     -0.005350
    -13.62072     -7.03801     -7.82628        -0.283263     -0.016967     -0.177059
     -8.76183     -7.03801     -7.82628         0.004686      0.004786      0.004851
     -6.33238     -2.83008     -7.82628        -0.009913      0.010064      0.000187
    -11.19127     -2.83008     -7.82628         0.005052      0.010269      0.006782
     -6.29914     -5.63852     -3.25271         0.002777      0.001321      0.005795
    -11.15803     -5.63852     -3.25271         0.010869      0.002964      0.016275
     -8.72858     -1.43060     -3.25271         0.002557      0.003266      0.004966
     -3.86969     -1.43060     -3.25271         0.008573     -0.000174      0.010724
     -4.11455     -6.84388     -3.25271        -0.006457     -0.001115      0.008200
     -8.97344     -6.84388     -3.25271        -0.002335      0.004572      0.008699
     -6.54400     -2.63595     -3.25271        -0.005173      0.005381      0.008469
     -1.68511     -2.63595     -3.25271        -0.003408      0.011021      0.011381
     -4.16298     -4.34929     -3.25271        -0.006400     -0.009460      0.013670
     -9.02187     -4.34929     -3.25271         0.003257     -0.001093      0.003516
     -6.59243     -0.14137     -3.25271        -0.007458     -0.011697      0.013063
     -1.73354     -0.14137     -3.25271         0.006121      0.001268     -0.001019
    -10.70698     -6.98524     -5.76202        -0.078226     -0.043311     -0.075627
     -5.84809     -6.98524     -5.76202         0.004870     -0.004644     -0.005153
     -3.41864     -2.77732     -5.76202        -0.011265      0.003056     -0.011088
     -8.27753     -2.77732     -5.76202         0.001121      0.002497     -0.003951
    -12.89157     -5.77989     -5.76202         0.038621     -0.075432     -0.079476
     -8.03267     -5.77989     -5.76202         0.009987     -0.002978     -0.006883
     -5.60323     -1.57197     -5.76202        -0.002129     -0.002011     -0.009310
    -10.46212     -1.57197     -5.76202         0.004874      0.005119     -0.002787
    -12.84314     -8.27448     -5.76202         0.000654     -0.006509     -0.039195
     -7.98425     -8.27448     -5.76202         0.006794      0.007001     -0.009657
     -5.55480     -4.06655     -5.76202        -0.003285      0.006273     -0.005413
    -10.41369     -4.06655     -5.76202         0.011477      0.022557     -0.014543
    -12.15456     -7.02590     -6.96282         0.310149      0.535786      0.523082
     -7.28834     -7.01321     -6.94922        -0.036190      0.003754      0.011445
     -4.85889     -2.80528     -6.94922         0.025764     -0.020604      0.016155
     -9.71778     -2.80528     -6.94922        -0.031636     -0.056180      0.015147
     -4.85889     -5.61056     -2.06551         0.000678      0.016273     -0.024970
     -9.71778     -5.61056     -2.06551        -0.009162      0.002987     -0.017952
     -7.28834     -1.40264     -2.06551         0.011180     -0.014702     -0.027968
     -2.42945     -1.40264     -2.06551        -0.008464     -0.014330     -0.007040
      0.00000      0.00000     -4.50737        -0.012879      0.003788      0.014003
     -4.85889      0.00000     -4.50737        -0.020969      0.034798     -0.025869
     -7.28834     -4.20792     -4.50737        -0.001267     -0.004411     -0.000893
     -2.42944     -4.20792     -4.50737        -0.004014     -0.044584     -0.035044
 -----------------------------------------------------------------------------------
    total drift:                                0.000022     -0.000073      0.000243
```

## Frequencies at the wave vectors that the supercell holds, in THz

(0.500, 0.000, 0.000): 1.83 1.99 2.25 2.48 2.70 2.85 3.00 3.21 3.29 3.45 3.67 4.25 4.31 5.12 5.28 5.70 6.07 6.18 6.44 7.27 8.39 8.72 8.86 9.10 9.31 9.34 9.47 9.64 10.00 10.13 10.77 10.81 11.36 13.78 13.87 13.93 15.80 17.38 17.53 21.99 22.00 22.17 22.35 23.14 23.95
